# Tests for magnetic moments: SrCuHg3Au2I12

The nominal charges in SrCuHg3Au2I12 are Sr +2, Cu +2, Hg +2, Au +1 and I -1.

Our DFT code, spin-polarised r²SCAN+U with U in eV of Cu 2.54 (matched to HSE06), polymorph F1-1, seeded moments: free atoms (some lines and columns)
Crystal: 38 atoms, lattice volume = 1432.985 Å³
Starting moments: Σ|m| = 2 μB on 2 of 38 sites
SCF iter   1: F=-334598.310461 eV  dr2=2.20e3  M=0.046 μB ∫|m|=0.270 μB
SCF iter   2: F=-335798.414858 eV  dr2=9.51e2  M=0.792 μB ∫|m|=1.296 μB
SCF iter  11: F=-336684.491234 eV  dr2=7.27e-2  M=0.000 μB ∫|m|=0.040 μB
SCF iter  21: F=-336684.545065 eV  dr2=5.78e-8  M=0.000 μB ∫|m|=0.000 μB
SCF converged after 21 iterations
Magnetization: 0.0000 μB (331.0000 up, 331.0000 down)
Absolute magnetization: 0.0000 μB (∫|ρ↑−ρ↓|, with the PAW one-centre terms)
E sigma→0 (E₀):  -336684.545065 eV

Our DFT code, spin-polarised r²SCAN+U with U in eV of Cu 2.54 (matched to HSE06), polymorph F1-1, seeded moments: nominal charges (some lines and columns)
Crystal: 38 atoms, lattice volume = 1432.985 Å³
Starting moments: Σ|m| = 1.9 μB on 2 of 38 sites
SCF iter   1: dr2=2.20e3  M=0.052 μB ∫|m|=0.270 μB
SCF iter   2: dr2=9.58e2  M=1.531 μB ∫|m|=1.949 μB
SCF iter  12: F=-336684.315885 eV  dr2=3.24e-1  M=0.000 μB ∫|m|=0.077 μB
SCF iter  23: F=-336684.545065 eV  dr2=1.69e-7  M=0.000 μB ∫|m|=0.000 μB
SCF converged after 23 iterations
Magnetization: 0.0000 μB (331.0000 up, 331.0000 down)
Absolute magnetization: 0.0000 μB (∫|ρ↑−ρ↓|, with the PAW one-centre terms)
E sigma→0 (E₀):  -336684.545065 eV

Our DFT code, spin-polarised r²SCAN+U with U in eV of Cu 2.54 (matched to HSE06), polymorph F1-1, a start without moments: last state (some lines and columns)
Crystal: 38 atoms, lattice volume = 1432.985 Å³
SCF iter   1: dr2=2.44e3  M=0.000 μB ∫|m|=0.000 μB
SCF iter   2: dr2=1.13e2  M=0.000 μB ∫|m|=0.000 μB
SCF iter   8: dr2=1.32e-1  M=0.000 μB ∫|m|=0.000 μB
SCF iter  14: F=-336684.545059 eV  dr2=1.38e-5  M=0.000 μB ∫|m|=0.000 μB
SCF converged after 14 iterations
Magnetization: 0.0000 μB (331.0000 up, 331.0000 down)
Absolute magnetization: 0.0000 μB (∫|ρ↑−ρ↓|)
E sigma→0 (E₀):  -336684.545059 eV

Our DFT code, spin-polarised r²SCAN+U with U in eV of Cu 2.54 (matched to HSE06), polymorph S1, seeded moments: free atoms (some lines and columns)
Crystal: 38 atoms, lattice volume = 1443.883 Å³
Starting moments: Σ|m| = 2 μB on 2 of 38 sites
SCF iter   1: F=-330436.111033 eV  dr2=6.51e3  M=0.105 μB ∫|m|=0.274 μB
SCF iter   2: F=-336396.044070 eV  dr2=3.32e2  M=0.008 μB ∫|m|=0.261 μB
SCF iter  10: F=-336684.707231 eV  dr2=3.67e-3  M=0.000 μB ∫|m|=0.008 μB
SCF iter  18: F=-336684.707917 eV  dr2=3.95e-8  M=0.000 μB ∫|m|=0.000 μB
SCF converged after 18 iterations
Magnetization: 0.0000 μB (331.0000 up, 331.0000 down)
Absolute magnetization: 0.0000 μB (∫|ρ↑−ρ↓|, with the PAW one-centre terms)
E sigma→0 (E₀):  -336684.707917 eV

Our DFT code, spin-polarised r²SCAN+U with U in eV of Cu 2.54 (matched to HSE06), polymorph S1, seeded moments: nominal charges (some lines and columns)
Crystal: 38 atoms, lattice volume = 1443.883 Å³
Starting moments: Σ|m| = 1.9 μB on 2 of 38 sites
SCF iter   1: dr2=6.51e3  M=0.104 μB ∫|m|=0.265 μB
SCF iter   2: dr2=3.32e2  M=0.008 μB ∫|m|=0.294 μB
SCF iter  12: F=-336684.681361 eV  dr2=2.96e-2  M=-0.000 μB ∫|m|=0.057 μB
SCF iter  23: F=-336684.707917 eV  dr2=1.51e-8  M=0.000 μB ∫|m|=0.000 μB
SCF converged after 23 iterations
Magnetization: 0.0000 μB (331.0000 up, 331.0000 down)
Absolute magnetization: 0.0000 μB (∫|ρ↑−ρ↓|, with the PAW one-centre terms)
E sigma→0 (E₀):  -336684.707917 eV

Our DFT code, spin-polarised r²SCAN+U with U in eV of Cu 2.54 (matched to HSE06), polymorph S1, a start without moments: last state (some lines and columns)
Crystal: 38 atoms, lattice volume = 1443.883 Å³
SCF iter   1: dr2=7.51e3  M=0.000 μB ∫|m|=0.000 μB
SCF iter   2: dr2=7.78e2  M=0.000 μB ∫|m|=0.000 μB
SCF iter  11: F=-336684.051611 eV  dr2=9.33e-1  M=0.000 μB ∫|m|=0.000 μB
SCF iter  20: F=-336684.707914 eV  dr2=6.89e-6  M=0.000 μB ∫|m|=0.000 μB
SCF converged after 20 iterations
Magnetization: 0.0000 μB (331.0000 up, 331.0000 down)
Absolute magnetization: 0.0000 μB (∫|ρ↑−ρ↓|)
E sigma→0 (E₀):  -336684.707914 eV

Our DFT code, spin-polarised r²SCAN+U with U in eV of Cu 3.15 (matched to HSE06), polymorph S455, seeded moments: free atoms (some lines and columns)
Crystal: 19 atoms, lattice volume = 720.130 Å³
Starting moments: Σ|m| = 1 μB on 1 of 19 sites
SCF iter   1: F=-165914.434352 eV  dr2=2.53e3  M=0.099 μB ∫|m|=0.186 μB
SCF iter   2: F=-168178.116827 eV  dr2=1.84e2  M=0.009 μB ∫|m|=0.147 μB
SCF iter   9: F=-168342.165458 eV  dr2=3.31e-2  M=0.274 μB ∫|m|=0.321 μB
SCF iter  17: F=-168342.177133 eV  dr2=4.04e-7  M=0.273 μB ∫|m|=0.313 μB
SCF converged after 17 iterations
Magnetization: 0.2731 μB (165.6365 up, 165.3635 down)
Absolute magnetization: 0.3128 μB (∫|ρ↑−ρ↓|, with the PAW one-centre terms)
E sigma→0 (E₀):  -168342.175051 eV

Our DFT code, spin-polarised r²SCAN+U with U in eV of Cu 3.15 (matched to HSE06), polymorph S455, seeded moments: nominal charges (some lines and columns)
Crystal: 19 atoms, lattice volume = 720.130 Å³
Starting moments: Σ|m| = 0.95 μB on 1 of 19 sites
SCF iter   1: dr2=2.53e3  M=0.150 μB ∫|m|=0.237 μB
SCF iter   2: dr2=1.84e2  M=0.023 μB ∫|m|=0.246 μB
SCF iter  13: F=-168342.143295 eV  dr2=8.07e-3  M=0.327 μB ∫|m|=0.507 μB
SCF iter  24: F=-168342.177133 eV  dr2=1.08e-7  M=0.273 μB ∫|m|=0.313 μB
SCF converged after 24 iterations
Magnetization: 0.2731 μB (165.6366 up, 165.3634 down)
Absolute magnetization: 0.3128 μB (∫|ρ↑−ρ↓|, with the PAW one-centre terms)
E sigma→0 (E₀):  -168342.175051 eV

Our DFT code, spin-polarised r²SCAN+U with U in eV of Cu 3.15 (matched to HSE06), polymorph S455, a start without moments: last state (some lines and columns)
Crystal: 19 atoms, lattice volume = 720.130 Å³
SCF iter   1: dr2=2.75e3  M=0.000 μB ∫|m|=0.000 μB
SCF iter   2: dr2=4.12e3  M=0.001 μB ∫|m|=0.003 μB
SCF iter  13: F=-168342.175752 eV  dr2=8.19e-4  M=0.125 μB ∫|m|=0.137 μB
SCF iter  24: F=-168342.177133 eV  dr2=9.03e-10  M=0.273 μB ∫|m|=0.313 μB
SCF converged after 24 iterations
Magnetization: 0.2731 μB (165.6366 up, 165.3634 down)
Absolute magnetization: 0.3128 μB (∫|ρ↑−ρ↓|, with the PAW one-centre terms)
E sigma→0 (E₀):  -168342.175052 eV

Our DFT code, spin-polarised r²SCAN+U with U in eV of Cu 2.54 (matched to HSE06), polymorph F1-1 (state F1-1, run again), seeded moments: free atoms (some lines and columns)
Crystal: 38 atoms, lattice volume = 1432.985 Å³
Starting moments: Σ|m| = 2 μB on 2 of 38 sites
SCF iter   1: F=-334598.310461 eV  dr2=2.20e3  M=0.046 μB ∫|m|=0.270 μB
SCF iter   2: F=-335798.414858 eV  dr2=9.51e2  M=0.792 μB ∫|m|=1.296 μB
SCF iter  11: F=-336684.491234 eV  dr2=7.27e-2  M=0.000 μB ∫|m|=0.040 μB
SCF iter  21: F=-336684.545065 eV  dr2=5.78e-8  M=0.000 μB ∫|m|=0.000 μB
SCF converged after 21 iterations
Magnetization: 0.0000 μB (331.0000 up, 331.0000 down)
Absolute magnetization: 0.0000 μB (∫|ρ↑−ρ↓|, with the PAW one-centre terms)
E sigma→0 (E₀):  -336684.545065 eV

Our DFT code, spin-polarised r²SCAN+U with U in eV of Cu 2.54 (matched to HSE06), polymorph F1-1 (state F1-1, run again), seeded moments: nominal charges (some lines and columns)
Crystal: 38 atoms, lattice volume = 1432.985 Å³
Starting moments: Σ|m| = 1.9 μB on 2 of 38 sites
SCF iter   1: dr2=2.20e3  M=0.052 μB ∫|m|=0.270 μB
SCF iter   2: dr2=9.58e2  M=1.531 μB ∫|m|=1.949 μB
SCF iter  12: F=-336684.315885 eV  dr2=3.24e-1  M=0.000 μB ∫|m|=0.077 μB
SCF iter  23: F=-336684.545065 eV  dr2=1.69e-7  M=0.000 μB ∫|m|=0.000 μB
SCF converged after 23 iterations
Magnetization: 0.0000 μB (331.0000 up, 331.0000 down)
Absolute magnetization: 0.0000 μB (∫|ρ↑−ρ↓|, with the PAW one-centre terms)
E sigma→0 (E₀):  -336684.545065 eV

Our DFT code, spin-polarised r²SCAN+U with U in eV of Cu 2.54 (matched to HSE06), polymorph F1-1 (state F1-1, run again), a start without moments: last state (some lines and columns)
Crystal: 38 atoms, lattice volume = 1432.985 Å³
SCF iter   1: dr2=2.44e3  M=0.000 μB ∫|m|=0.000 μB
SCF iter   2: dr2=1.13e2  M=0.000 μB ∫|m|=0.000 μB
SCF iter   8: dr2=1.32e-1  M=0.000 μB ∫|m|=0.000 μB
SCF iter  14: F=-336684.545059 eV  dr2=1.38e-5  M=0.000 μB ∫|m|=0.000 μB
SCF converged after 14 iterations
Magnetization: 0.0000 μB (331.0000 up, 331.0000 down)
Absolute magnetization: 0.0000 μB (∫|ρ↑−ρ↓|)
E sigma→0 (E₀):  -336684.545059 eV

Our DFT code, spin-polarised r²SCAN+U with U in eV of Cu 2.6 (matched to HSE06), polymorph S12 (state S7), seeded moments: free atoms (some lines and columns)
Crystal: 38 atoms, lattice volume = 1461.928 Å³
Starting moments: Σ|m| = 2 μB on 2 of 38 sites
SCF iter   1: F=-334715.799302 eV  dr2=2.07e3  M=0.029 μB ∫|m|=0.289 μB
SCF iter   2: F=-336569.611762 eV  dr2=1.33e2  M=0.015 μB ∫|m|=0.273 μB
SCF iter  11: F=-336684.571280 eV  dr2=1.47e-3  M=0.000 μB ∫|m|=0.005 μB
SCF iter  20: F=-336684.571583 eV  dr2=1.26e-8  M=0.000 μB ∫|m|=0.000 μB
SCF converged after 20 iterations
Magnetization: 0.0000 μB (331.0000 up, 331.0000 down)
Absolute magnetization: 0.0000 μB (∫|ρ↑−ρ↓|, with the PAW one-centre terms)
E sigma→0 (E₀):  -336684.571583 eV

Our DFT code, spin-polarised r²SCAN+U with U in eV of Cu 2.6 (matched to HSE06), polymorph S12 (state S7), seeded moments: nominal charges (some lines and columns)
Crystal: 38 atoms, lattice volume = 1461.928 Å³
Starting moments: Σ|m| = 1.9 μB on 2 of 38 sites
SCF iter   1: dr2=2.06e3  M=0.055 μB ∫|m|=0.308 μB
SCF iter   2: dr2=1.22e2  M=0.995 μB ∫|m|=1.176 μB
SCF iter  14: F=-336684.555373 eV  dr2=1.70e-2  M=0.000 μB ∫|m|=0.230 μB
SCF iter  26: F=-336684.571583 eV  dr2=2.40e-9  M=0.000 μB ∫|m|=0.000 μB
SCF converged after 26 iterations
Magnetization: 0.0000 μB (331.0000 up, 331.0000 down)
Absolute magnetization: 0.0000 μB (∫|ρ↑−ρ↓|, with the PAW one-centre terms)
E sigma→0 (E₀):  -336684.571583 eV

Our DFT code, spin-polarised r²SCAN+U with U in eV of Cu 2.6 (matched to HSE06), polymorph S12 (state S7), a start without moments: last state (some lines and columns)
Crystal: 38 atoms, lattice volume = 1461.928 Å³
SCF iter   1: dr2=1.94e3  M=0.000 μB ∫|m|=0.000 μB
SCF iter   2: dr2=2.19e3  M=0.000 μB ∫|m|=0.000 μB
SCF iter  10: F=-336684.559412 eV  dr2=1.71e-2  M=0.000 μB ∫|m|=0.000 μB
SCF iter  18: F=-336684.571580 eV  dr2=3.48e-6  M=0.000 μB ∫|m|=0.000 μB
SCF converged after 18 iterations
Magnetization: 0.0000 μB (331.0000 up, 331.0000 down)
Absolute magnetization: 0.0000 μB (∫|ρ↑−ρ↓|)
E sigma→0 (E₀):  -336684.571580 eV

Our DFT code, spin-polarised r²SCAN+U with U in eV of Cu 2.53 (matched to HSE06), polymorph S2, seeded moments: free atoms (some lines and columns)
Crystal: 38 atoms, lattice volume = 1442.619 Å³
Starting moments: Σ|m| = 2 μB on 2 of 38 sites
SCF iter   1: F=-330718.120436 eV  dr2=6.22e3  M=0.101 μB ∫|m|=0.286 μB
SCF iter   2: F=-336370.943865 eV  dr2=3.58e2  M=0.006 μB ∫|m|=0.261 μB
SCF iter  11: F=-336684.599970 eV  dr2=2.09e-3  M=0.000 μB ∫|m|=0.006 μB
SCF iter  20: F=-336684.600348 eV  dr2=3.85e-9  M=0.000 μB ∫|m|=0.000 μB
SCF converged after 20 iterations
Magnetization: 0.0000 μB (331.0000 up, 331.0000 down)
Absolute magnetization: 0.0000 μB (∫|ρ↑−ρ↓|, with the PAW one-centre terms)
E sigma→0 (E₀):  -336684.600348 eV

Our DFT code, spin-polarised r²SCAN+U with U in eV of Cu 2.53 (matched to HSE06), polymorph S2, seeded moments: nominal charges (some lines and columns)
Crystal: 38 atoms, lattice volume = 1442.619 Å³
Starting moments: Σ|m| = 1.9 μB on 2 of 38 sites
SCF iter   1: dr2=6.22e3  M=0.100 μB ∫|m|=0.268 μB
SCF iter   2: dr2=3.58e2  M=0.006 μB ∫|m|=0.292 μB
SCF iter  12: F=-336684.580048 eV  dr2=3.07e-2  M=0.000 μB ∫|m|=0.054 μB
SCF iter  23: F=-336684.600348 eV  dr2=1.88e-8  M=0.000 μB ∫|m|=0.000 μB
SCF converged after 23 iterations
Magnetization: 0.0000 μB (331.0000 up, 331.0000 down)
Absolute magnetization: 0.0000 μB (∫|ρ↑−ρ↓|, with the PAW one-centre terms)
E sigma→0 (E₀):  -336684.600348 eV

Our DFT code, spin-polarised r²SCAN+U with U in eV of Cu 2.53 (matched to HSE06), polymorph S2, a start without moments: last state (some lines and columns)
Crystal: 38 atoms, lattice volume = 1442.619 Å³
SCF iter   1: dr2=7.28e3  M=0.000 μB ∫|m|=0.000 μB
SCF iter   2: dr2=8.93e2  M=0.000 μB ∫|m|=0.000 μB
SCF iter  11: F=-336683.815891 eV  dr2=1.11e0  M=0.000 μB ∫|m|=0.000 μB
SCF iter  20: F=-336684.600343 eV  dr2=1.69e-5  M=0.000 μB ∫|m|=0.000 μB
SCF converged after 20 iterations
Magnetization: 0.0000 μB (331.0000 up, 331.0000 down)
Absolute magnetization: 0.0000 μB (∫|ρ↑−ρ↓|)
E sigma→0 (E₀):  -336684.600343 eV

Our DFT code, spin-polarised r²SCAN+U with U in eV of Cu 2.59 (matched to HSE06), polymorph S4, seeded moments: free atoms (some lines and columns)
Crystal: 38 atoms, lattice volume = 1472.896 Å³
Starting moments: Σ|m| = 2 μB on 2 of 38 sites
SCF iter   1: F=-334841.137588 eV  dr2=1.94e3  M=0.010 μB ∫|m|=0.282 μB
SCF iter   2: F=-336572.178476 eV  dr2=1.30e2  M=0.000 μB ∫|m|=0.259 μB
SCF iter  11: F=-336684.605294 eV  dr2=1.56e-3  M=0.000 μB ∫|m|=0.005 μB
SCF iter  20: F=-336684.605623 eV  dr2=1.35e-8  M=0.000 μB ∫|m|=0.000 μB
SCF converged after 20 iterations
Magnetization: 0.0000 μB (331.0000 up, 331.0000 down)
Absolute magnetization: 0.0000 μB (∫|ρ↑−ρ↓|, with the PAW one-centre terms)
E sigma→0 (E₀):  -336684.605623 eV

Our DFT code, spin-polarised r²SCAN+U with U in eV of Cu 2.59 (matched to HSE06), polymorph S4, seeded moments: nominal charges (some lines and columns)
Crystal: 38 atoms, lattice volume = 1472.896 Å³
Starting moments: Σ|m| = 1.9 μB on 2 of 38 sites
SCF iter   1: dr2=1.94e3  M=0.015 μB ∫|m|=0.286 μB
SCF iter   2: dr2=1.14e2  M=1.121 μB ∫|m|=1.239 μB
SCF iter  13: F=-336684.527925 eV  dr2=1.54e-1  M=0.000 μB ∫|m|=0.163 μB
SCF iter  25: F=-336684.605623 eV  dr2=4.71e-8  M=0.000 μB ∫|m|=0.000 μB
SCF converged after 25 iterations
Magnetization: 0.0000 μB (331.0000 up, 331.0000 down)
Absolute magnetization: 0.0000 μB (∫|ρ↑−ρ↓|, with the PAW one-centre terms)
E sigma→0 (E₀):  -336684.605623 eV

Our DFT code, spin-polarised r²SCAN+U with U in eV of Cu 2.59 (matched to HSE06), polymorph S4, a start without moments: last state (some lines and columns)
Crystal: 38 atoms, lattice volume = 1472.896 Å³
SCF iter   1: dr2=1.79e3  M=0.000 μB ∫|m|=0.000 μB
SCF iter   2: dr2=1.50e2  M=0.000 μB ∫|m|=0.000 μB
SCF iter   8: dr2=9.98e-2  M=0.000 μB ∫|m|=0.000 μB
SCF iter  14: F=-336684.605616 eV  dr2=1.92e-5  M=0.000 μB ∫|m|=0.000 μB
SCF converged after 14 iterations
Magnetization: 0.0000 μB (331.0000 up, 331.0000 down)
Absolute magnetization: 0.0000 μB (∫|ρ↑−ρ↓|)
E sigma→0 (E₀):  -336684.605616 eV

Our DFT code, spin-polarised r²SCAN+U with U in eV of Cu 2.61 (matched to HSE06), polymorph S44, seeded moments: free atoms (some lines and columns)
Crystal: 38 atoms, lattice volume = 1481.195 Å³
Starting moments: Σ|m| = 2 μB on 2 of 38 sites
SCF iter   1: F=-334835.397796 eV  dr2=1.94e3  M=0.016 μB ∫|m|=0.287 μB
SCF iter   2: F=-336598.532287 eV  dr2=1.03e2  M=0.009 μB ∫|m|=0.253 μB
SCF iter  12: F=-336684.625772 eV  dr2=2.22e-4  M=0.000 μB ∫|m|=0.018 μB
SCF iter  23: F=-336684.625875 eV  dr2=4.51e-10  M=0.000 μB ∫|m|=0.000 μB
SCF converged after 23 iterations
Magnetization: 0.0000 μB (331.0000 up, 331.0000 down)
Absolute magnetization: 0.0001 μB (∫|ρ↑−ρ↓|, with the PAW one-centre terms)
E sigma→0 (E₀):  -336684.625875 eV

Our DFT code, spin-polarised r²SCAN+U with U in eV of Cu 2.61 (matched to HSE06), polymorph S44, seeded moments: nominal charges (some lines and columns)
Crystal: 38 atoms, lattice volume = 1481.195 Å³
Starting moments: Σ|m| = 1.9 μB on 2 of 38 sites
SCF iter   1: dr2=1.94e3  M=0.027 μB ∫|m|=0.296 μB
SCF iter   2: dr2=1.03e2  M=0.240 μB ∫|m|=0.520 μB
SCF iter  17: F=-336684.599345 eV  dr2=2.34e-2  M=0.000 μB ∫|m|=0.110 μB
SCF iter  32: F=-336684.625875 eV  dr2=1.21e-10  M=0.000 μB ∫|m|=0.000 μB
SCF converged after 32 iterations
Magnetization: 0.0000 μB (331.0000 up, 331.0000 down)
Absolute magnetization: 0.0001 μB (∫|ρ↑−ρ↓|, with the PAW one-centre terms)
E sigma→0 (E₀):  -336684.625875 eV

Our DFT code, spin-polarised r²SCAN+U with U in eV of Cu 2.61 (matched to HSE06), polymorph S44, a start without moments: last state (some lines and columns)
Crystal: 38 atoms, lattice volume = 1481.195 Å³
SCF iter   1: dr2=1.75e3  M=0.000 μB ∫|m|=0.000 μB
SCF iter   2: dr2=1.63e3  M=0.000 μB ∫|m|=0.000 μB
SCF iter   8: dr2=5.60e-2  M=0.000 μB ∫|m|=0.000 μB
SCF iter  15: F=-336684.625870 eV  dr2=9.53e-6  M=0.000 μB ∫|m|=0.000 μB
SCF converged after 15 iterations
Magnetization: 0.0000 μB (331.0000 up, 331.0000 down)
Absolute magnetization: 0.0000 μB (∫|ρ↑−ρ↓|)
E sigma→0 (E₀):  -336684.625870 eV

Our DFT code, spin-polarised r²SCAN+U with U in eV of Cu 2.61 (matched to HSE06), polymorph S46, seeded moments: free atoms (some lines and columns)
Crystal: 38 atoms, lattice volume = 1473.119 Å³
Starting moments: Σ|m| = 2 μB on 2 of 38 sites
SCF iter   1: F=-334649.957768 eV  dr2=2.13e3  M=0.019 μB ∫|m|=0.286 μB
SCF iter   2: F=-336563.107374 eV  dr2=1.40e2  M=0.003 μB ∫|m|=0.260 μB
SCF iter  10: F=-336684.577427 eV  dr2=7.68e-3  M=0.000 μB ∫|m|=0.011 μB
SCF iter  19: F=-336684.580438 eV  dr2=2.86e-8  M=0.000 μB ∫|m|=0.000 μB
SCF converged after 19 iterations
Magnetization: 0.0000 μB (331.0000 up, 331.0000 down)
Absolute magnetization: 0.0000 μB (∫|ρ↑−ρ↓|, with the PAW one-centre terms)
E sigma→0 (E₀):  -336684.580438 eV

Our DFT code, spin-polarised r²SCAN+U with U in eV of Cu 2.61 (matched to HSE06), polymorph S46, seeded moments: nominal charges (some lines and columns)
Crystal: 38 atoms, lattice volume = 1473.119 Å³
Starting moments: Σ|m| = 1.9 μB on 2 of 38 sites
SCF iter   1: dr2=2.13e3  M=0.035 μB ∫|m|=0.303 μB
SCF iter   2: dr2=1.28e2  M=0.793 μB ∫|m|=0.937 μB
SCF iter  16: F=-336684.542083 eV  dr2=3.62e-2  M=0.000 μB ∫|m|=0.112 μB
SCF iter  31: F=-336684.580438 eV  dr2=1.61e-10  M=0.000 μB ∫|m|=0.000 μB
SCF converged after 31 iterations
Magnetization: 0.0000 μB (331.0000 up, 331.0000 down)
Absolute magnetization: 0.0001 μB (∫|ρ↑−ρ↓|, with the PAW one-centre terms)
E sigma→0 (E₀):  -336684.580438 eV

Our DFT code, spin-polarised r²SCAN+U with U in eV of Cu 2.61 (matched to HSE06), polymorph S46, a start without moments: last state (some lines and columns)
Crystal: 38 atoms, lattice volume = 1473.119 Å³
SCF iter   1: dr2=2.10e3  M=0.000 μB ∫|m|=0.000 μB
SCF iter   2: dr2=2.62e3  M=0.000 μB ∫|m|=0.000 μB
SCF iter   8: dr2=8.66e-2  M=0.000 μB ∫|m|=0.000 μB
SCF iter  15: F=-336684.580429 eV  dr2=1.48e-5  M=0.000 μB ∫|m|=0.000 μB
SCF converged after 15 iterations
Magnetization: 0.0000 μB (331.0000 up, 331.0000 down)
Absolute magnetization: 0.0000 μB (∫|ρ↑−ρ↓|)
E sigma→0 (E₀):  -336684.580429 eV

Our DFT code, spin-polarised r²SCAN+U with U in eV of Cu 2.59 (matched to HSE06), polymorph S5, seeded moments: free atoms (some lines and columns)
Crystal: 38 atoms, lattice volume = 1461.790 Å³
Starting moments: Σ|m| = 2 μB on 2 of 38 sites
SCF iter   1: F=-334848.970361 eV  dr2=1.93e3  M=0.009 μB ∫|m|=0.281 μB
SCF iter   2: F=-336616.983368 eV  dr2=8.23e1  M=0.024 μB ∫|m|=0.261 μB
SCF iter  13: F=-336684.498006 eV  dr2=1.02e-1  M=0.000 μB ∫|m|=0.011 μB
SCF iter  25: F=-336684.568140 eV  dr2=4.70e-8  M=0.000 μB ∫|m|=0.000 μB
SCF converged after 25 iterations
Magnetization: 0.0000 μB (331.0000 up, 331.0000 down)
Absolute magnetization: 0.0001 μB (∫|ρ↑−ρ↓|, with the PAW one-centre terms)
E sigma→0 (E₀):  -336684.568140 eV

Our DFT code, spin-polarised r²SCAN+U with U in eV of Cu 2.59 (matched to HSE06), polymorph S5, seeded moments: nominal charges (some lines and columns)
Crystal: 38 atoms, lattice volume = 1461.790 Å³
Starting moments: Σ|m| = 1.9 μB on 2 of 38 sites
SCF iter   1: dr2=1.93e3  M=0.018 μB ∫|m|=0.302 μB
SCF iter   2: dr2=8.32e1  M=1.222 μB ∫|m|=1.314 μB
SCF iter  15: F=-336684.414101 eV  dr2=2.09e-1  M=0.000 μB ∫|m|=0.232 μB
SCF iter  29: F=-336684.568140 eV  dr2=3.86e-9  M=0.000 μB ∫|m|=0.000 μB
SCF converged after 29 iterations
Magnetization: 0.0000 μB (331.0000 up, 331.0000 down)
Absolute magnetization: 0.0000 μB (∫|ρ↑−ρ↓|, with the PAW one-centre terms)
E sigma→0 (E₀):  -336684.568140 eV

Our DFT code, spin-polarised r²SCAN+U with U in eV of Cu 2.59 (matched to HSE06), polymorph S5, a start without moments: last state (some lines and columns)
Crystal: 38 atoms, lattice volume = 1461.790 Å³
SCF iter   1: dr2=1.74e3  M=0.000 μB ∫|m|=0.000 μB
SCF iter   2: dr2=1.33e2  M=0.000 μB ∫|m|=0.000 μB
SCF iter   8: dr2=1.13e-1  M=0.000 μB ∫|m|=0.000 μB
SCF iter  14: F=-336684.568137 eV  dr2=1.37e-5  M=0.000 μB ∫|m|=0.000 μB
SCF converged after 14 iterations
Magnetization: 0.0000 μB (331.0000 up, 331.0000 down)
Absolute magnetization: 0.0000 μB (∫|ρ↑−ρ↓|)
E sigma→0 (E₀):  -336684.568137 eV

Our DFT code, spin-polarised r²SCAN+U with U in eV of Cu 2.62 (matched to HSE06), polymorph S59, seeded moments: free atoms (some lines and columns)
Crystal: 38 atoms, lattice volume = 1492.282 Å³
Starting moments: Σ|m| = 2 μB on 2 of 38 sites
SCF iter   1: F=-334527.555742 eV  dr2=2.26e3  M=0.023 μB ∫|m|=0.288 μB
SCF iter   2: F=-336564.173762 eV  dr2=1.40e2  M=0.000 μB ∫|m|=0.249 μB
SCF iter  10: F=-336684.600411 eV  dr2=7.25e-3  M=0.000 μB ∫|m|=0.012 μB
SCF iter  18: F=-336684.602911 eV  dr2=4.95e-8  M=0.000 μB ∫|m|=0.000 μB
SCF converged after 18 iterations
Magnetization: 0.0000 μB (331.0000 up, 331.0000 down)
Absolute magnetization: 0.0000 μB (∫|ρ↑−ρ↓|, with the PAW one-centre terms)
E sigma→0 (E₀):  -336684.602911 eV

Our DFT code, spin-polarised r²SCAN+U with U in eV of Cu 2.62 (matched to HSE06), polymorph S59, seeded moments: nominal charges (some lines and columns)
Crystal: 38 atoms, lattice volume = 1492.282 Å³
Starting moments: Σ|m| = 1.9 μB on 2 of 38 sites
SCF iter   1: dr2=2.26e3  M=0.042 μB ∫|m|=0.310 μB
SCF iter   2: dr2=1.32e2  M=0.340 μB ∫|m|=0.560 μB
SCF iter  13: F=-336684.580596 eV  dr2=3.93e-2  M=0.000 μB ∫|m|=0.148 μB
SCF iter  25: F=-336684.602911 eV  dr2=7.14e-9  M=0.000 μB ∫|m|=0.000 μB
SCF converged after 25 iterations
Magnetization: 0.0000 μB (331.0000 up, 331.0000 down)
Absolute magnetization: 0.0000 μB (∫|ρ↑−ρ↓|, with the PAW one-centre terms)
E sigma→0 (E₀):  -336684.602911 eV

Our DFT code, spin-polarised r²SCAN+U with U in eV of Cu 2.62 (matched to HSE06), polymorph S59, a start without moments: last state (some lines and columns)
Crystal: 38 atoms, lattice volume = 1492.282 Å³
SCF iter   1: dr2=2.20e3  M=0.000 μB ∫|m|=0.000 μB
SCF iter   2: dr2=3.00e3  M=0.000 μB ∫|m|=0.000 μB
SCF iter  10: F=-336684.572628 eV  dr2=4.07e-2  M=0.000 μB ∫|m|=0.000 μB
SCF iter  18: F=-336684.602905 eV  dr2=7.57e-6  M=0.000 μB ∫|m|=0.000 μB
SCF converged after 18 iterations
Magnetization: 0.0000 μB (331.0000 up, 331.0000 down)
Absolute magnetization: 0.0000 μB (∫|ρ↑−ρ↓|)
E sigma→0 (E₀):  -336684.602905 eV

Our DFT code, spin-polarised r²SCAN+U with U in eV of Cu 2.66 (matched to HSE06), polymorph S65, seeded moments: free atoms (some lines and columns)
Crystal: 38 atoms, lattice volume = 1494.710 Å³
Starting moments: Σ|m| = 2 μB on 2 of 38 sites
SCF iter   1: F=-335253.184495 eV  dr2=1.51e3  M=0.358 μB ∫|m|=0.622 μB
SCF iter   2: F=-336637.386477 eV  dr2=6.02e1  M=0.623 μB ∫|m|=0.778 μB
SCF iter  13: F=-336684.658888 eV  dr2=1.02e-4  M=0.000 μB ∫|m|=0.016 μB
SCF iter  24: F=-336684.658942 eV  dr2=2.85e-10  M=0.000 μB ∫|m|=0.000 μB
SCF converged after 24 iterations
Magnetization: 0.0000 μB (331.0000 up, 331.0000 down)
Absolute magnetization: 0.0001 μB (∫|ρ↑−ρ↓|, with the PAW one-centre terms)
E sigma→0 (E₀):  -336684.658942 eV

Our DFT code, spin-polarised r²SCAN+U with U in eV of Cu 2.66 (matched to HSE06), polymorph S65, seeded moments: nominal charges (some lines and columns)
Crystal: 38 atoms, lattice volume = 1494.710 Å³
Starting moments: Σ|m| = 1.9 μB on 2 of 38 sites
SCF iter   1: dr2=1.51e3  M=0.686 μB ∫|m|=0.999 μB
SCF iter   2: dr2=6.65e1  M=0.984 μB ∫|m|=1.194 μB
SCF iter  14: F=-336684.630788 eV  dr2=3.86e-2  M=0.000 μB ∫|m|=0.201 μB
SCF iter  26: F=-336684.658942 eV  dr2=3.68e-9  M=0.000 μB ∫|m|=0.000 μB
SCF converged after 26 iterations
Magnetization: 0.0000 μB (331.0000 up, 331.0000 down)
Absolute magnetization: 0.0000 μB (∫|ρ↑−ρ↓|, with the PAW one-centre terms)
E sigma→0 (E₀):  -336684.658942 eV

Our DFT code, spin-polarised r²SCAN+U with U in eV of Cu 2.66 (matched to HSE06), polymorph S65, a start without moments: last state (some lines and columns)
Crystal: 38 atoms, lattice volume = 1494.710 Å³
SCF iter   1: dr2=1.22e3  M=0.000 μB ∫|m|=0.000 μB
SCF iter   2: dr2=9.22e1  M=0.000 μB ∫|m|=0.000 μB
SCF iter   8: dr2=2.19e-1  M=0.000 μB ∫|m|=0.000 μB
SCF iter  15: F=-336684.658929 eV  dr2=2.35e-5  M=0.000 μB ∫|m|=0.000 μB
SCF converged after 15 iterations
Magnetization: 0.0000 μB (331.0000 up, 331.0000 down)
Absolute magnetization: 0.0000 μB (∫|ρ↑−ρ↓|)
E sigma→0 (E₀):  -336684.658929 eV

Our DFT code, spin-polarised r²SCAN+U with U in eV of Cu 2.66 (matched to HSE06), polymorph S708, seeded moments: free atoms (some lines and columns)
Crystal: 38 atoms, lattice volume = 1468.402 Å³
Starting moments: Σ|m| = 2 μB on 2 of 38 sites
SCF iter   1: F=-336623.931876 eV  dr2=8.51e1  M=0.000 μB ∫|m|=0.299 μB
SCF iter   2: F=-336675.297537 eV  dr2=1.55e1  M=0.000 μB ∫|m|=0.281 μB
SCF iter  10: F=-336684.573883 eV  dr2=2.82e-4  M=0.000 μB ∫|m|=0.015 μB
SCF iter  18: F=-336684.574015 eV  dr2=2.92e-9  M=-0.000 μB ∫|m|=0.000 μB
SCF converged after 18 iterations
Magnetization: -0.0000 μB (331.0000 up, 331.0000 down)
Absolute magnetization: 0.0001 μB (∫|ρ↑−ρ↓|, with the PAW one-centre terms)
E sigma→0 (E₀):  -336684.574015 eV

Our DFT code, spin-polarised r²SCAN+U with U in eV of Cu 2.66 (matched to HSE06), polymorph S708, seeded moments: nominal charges (some lines and columns)
Crystal: 38 atoms, lattice volume = 1468.402 Å³
Starting moments: Σ|m| = 1.9 μB on 2 of 38 sites
SCF iter   1: dr2=8.49e1  M=0.000 μB ∫|m|=0.309 μB
SCF iter   2: dr2=1.53e1  M=0.000 μB ∫|m|=0.379 μB
SCF iter  13: F=-336684.562189 eV  dr2=1.80e-2  M=0.000 μB ∫|m|=0.085 μB
SCF iter  25: F=-336684.574015 eV  dr2=5.15e-9  M=0.000 μB ∫|m|=0.000 μB
SCF converged after 25 iterations
Magnetization: 0.0000 μB (331.0000 up, 331.0000 down)
Absolute magnetization: 0.0000 μB (∫|ρ↑−ρ↓|, with the PAW one-centre terms)
E sigma→0 (E₀):  -336684.574015 eV

Our DFT code, spin-polarised r²SCAN+U with U in eV of Cu 2.66 (matched to HSE06), polymorph S708, a start without moments: last state (some lines and columns)
Crystal: 38 atoms, lattice volume = 1468.402 Å³
SCF iter   1: dr2=1.27e2  M=0.000 μB ∫|m|=0.000 μB
SCF iter   2: dr2=2.39e1  M=0.000 μB ∫|m|=0.000 μB
SCF iter   7: dr2=3.64e-3  M=0.000 μB ∫|m|=0.000 μB
SCF iter  13: F=-336684.574014 eV  dr2=1.43e-6  M=0.000 μB ∫|m|=0.000 μB
SCF converged after 13 iterations
Magnetization: 0.0000 μB (331.0000 up, 331.0000 down)
Absolute magnetization: 0.0000 μB (∫|ρ↑−ρ↓|)
E sigma→0 (E₀):  -336684.574014 eV

Our DFT code, spin-polarised r²SCAN+U with U in eV of Cu 2.61 (matched to HSE06), polymorph S9, seeded moments: free atoms (some lines and columns)
Crystal: 38 atoms, lattice volume = 1478.405 Å³
Starting moments: Σ|m| = 2 μB on 2 of 38 sites
SCF iter   1: F=-334728.246817 eV  dr2=2.05e3  M=0.006 μB ∫|m|=0.280 μB
SCF iter   2: F=-334964.574229 eV  dr2=1.82e3  M=0.355 μB ∫|m|=0.702 μB
SCF iter  14: F=-336684.600685 eV  dr2=8.55e-4  M=0.000 μB ∫|m|=0.018 μB
SCF iter  26: F=-336684.601091 eV  dr2=2.85e-10  M=0.000 μB ∫|m|=0.000 μB
SCF converged after 26 iterations
Magnetization: 0.0000 μB (331.0000 up, 331.0000 down)
Absolute magnetization: 0.0001 μB (∫|ρ↑−ρ↓|, with the PAW one-centre terms)
E sigma→0 (E₀):  -336684.601091 eV

Our DFT code, spin-polarised r²SCAN+U with U in eV of Cu 2.61 (matched to HSE06), polymorph S9, seeded moments: nominal charges (some lines and columns)
Crystal: 38 atoms, lattice volume = 1478.405 Å³
Starting moments: Σ|m| = 1.9 μB on 2 of 38 sites
SCF iter   1: dr2=2.05e3  M=0.009 μB ∫|m|=0.282 μB
SCF iter   2: dr2=1.82e3  M=0.372 μB ∫|m|=1.413 μB
SCF iter  17: F=-336684.589024 eV  dr2=1.38e-2  M=0.000 μB ∫|m|=0.095 μB
SCF iter  32: F=-336684.601091 eV  dr2=9.70e-11  M=0.000 μB ∫|m|=0.000 μB
SCF converged after 32 iterations
Magnetization: 0.0000 μB (331.0000 up, 331.0000 down)
Absolute magnetization: 0.0001 μB (∫|ρ↑−ρ↓|, with the PAW one-centre terms)
E sigma→0 (E₀):  -336684.601091 eV

Our DFT code, spin-polarised r²SCAN+U with U in eV of Cu 2.61 (matched to HSE06), polymorph S9, a start without moments: last state (some lines and columns)
Crystal: 38 atoms, lattice volume = 1478.405 Å³
SCF iter   1: dr2=1.96e3  M=0.000 μB ∫|m|=0.000 μB
SCF iter   2: dr2=1.58e2  M=0.000 μB ∫|m|=0.000 μB
SCF iter   9: dr2=4.65e-2  M=0.000 μB ∫|m|=0.000 μB
SCF iter  17: F=-336684.601089 eV  dr2=3.03e-6  M=0.000 μB ∫|m|=0.000 μB
SCF converged after 17 iterations
Magnetization: 0.0000 μB (331.0000 up, 331.0000 down)
Absolute magnetization: 0.0000 μB (∫|ρ↑−ρ↓|)
E sigma→0 (E₀):  -336684.601089 eV

Our DFT code, spin-polarised r²SCAN+U with U in eV of Cu 2.63 (matched to HSE06), polymorph S95, seeded moments: free atoms (some lines and columns)
Crystal: 38 atoms, lattice volume = 1470.929 Å³
Starting moments: Σ|m| = 2 μB on 2 of 38 sites
SCF iter   1: F=-335054.090991 eV  dr2=1.72e3  M=0.255 μB ∫|m|=0.474 μB
SCF iter   2: F=-336589.711165 eV  dr2=1.11e2  M=0.800 μB ∫|m|=0.935 μB
SCF iter  12: F=-336684.489078 eV  dr2=3.29e-2  M=-0.000 μB ∫|m|=0.039 μB
SCF iter  22: F=-336684.508249 eV  dr2=4.00e-8  M=0.000 μB ∫|m|=0.000 μB
SCF converged after 22 iterations
Magnetization: 0.0000 μB (331.0000 up, 331.0000 down)
Absolute magnetization: 0.0001 μB (∫|ρ↑−ρ↓|, with the PAW one-centre terms)
E sigma→0 (E₀):  -336684.508249 eV

Our DFT code, spin-polarised r²SCAN+U with U in eV of Cu 2.63 (matched to HSE06), polymorph S95, seeded moments: nominal charges (some lines and columns)
Crystal: 38 atoms, lattice volume = 1470.929 Å³
Starting moments: Σ|m| = 1.9 μB on 2 of 38 sites
SCF iter   1: dr2=1.72e3  M=0.575 μB ∫|m|=0.983 μB
SCF iter   2: dr2=1.12e2  M=0.829 μB ∫|m|=1.167 μB
SCF iter  16: F=-336684.445586 eV  dr2=7.41e-2  M=-0.000 μB ∫|m|=0.089 μB
SCF iter  30: F=-336684.508249 eV  dr2=9.17e-10  M=-0.000 μB ∫|m|=0.000 μB
SCF converged after 30 iterations
Magnetization: -0.0000 μB (331.0000 up, 331.0000 down)
Absolute magnetization: 0.0001 μB (∫|ρ↑−ρ↓|, with the PAW one-centre terms)
E sigma→0 (E₀):  -336684.508249 eV

Our DFT code, spin-polarised r²SCAN+U with U in eV of Cu 2.63 (matched to HSE06), polymorph S95, a start without moments: last state (some lines and columns)
Crystal: 38 atoms, lattice volume = 1470.929 Å³
SCF iter   1: dr2=1.75e3  M=0.000 μB ∫|m|=0.000 μB
SCF iter   2: dr2=1.51e2  M=0.000 μB ∫|m|=0.000 μB
SCF iter  11: F=-336684.066709 eV  dr2=6.34e-1  M=0.000 μB ∫|m|=0.000 μB
SCF iter  20: F=-336684.508247 eV  dr2=5.72e-6  M=0.000 μB ∫|m|=0.000 μB
SCF converged after 20 iterations
Magnetization: 0.0000 μB (331.0000 up, 331.0000 down)
Absolute magnetization: 0.0000 μB (∫|ρ↑−ρ↓|)
E sigma→0 (E₀):  -336684.508247 eV
